# Searches of neighbouring compositions: Sr6Eu3Mn2CoCl24

DFT here is VASP in r²SCAN+rVV10. “The potential” is a learned interatomic potential.

Eu4MnCl10, as DFT relaxed it:
P-1; a 6.644, b 7.376, c 8.330, α 96.0, β 111.2, γ 90.2
Eu 2i 0.614 0.917 0.783
Eu 2i 0.827 0.561 0.202
Mn 1b 0.000 0.000 0.500
Cl 2i 0.569 0.244 0.994
Cl 2i 0.788 0.570 0.829
Cl 2i 0.034 0.067 0.815
Cl 2i 0.192 0.703 0.555
Cl 2i 0.343 0.178 0.559
Eu has 8 Cl at 2.81–3.31 Å; Mn has 6 Cl at 2.49–2.54 Å.

The relaxation of Eu4MnCl10 on the coarser k-mesh, printed by the script:
step   energy/eV  volume/Å³  force/(eV/Å)  pressure/GPa  cycles
   1  -267.85908    382.533        0.0283        -0.371      34
   2  -267.86373    374.931        0.0307         0.256      30
   3  -267.86909      377.5        0.0158          0.11      24
   4  -267.86877    379.068        0.0143        -0.083      24
   5  -267.86919    378.187        0.0028         0.036      30

VASP's OSZICAR for Eu4MnCl10, on the final 4×3×3 k-mesh:
       N       E                     dE             d eps       ncg     rms          rms(c)
DAV:   1     0.215827097908E+04    0.21583E+04   -0.68082E+04  9264   0.174E+03
DAV:   2     0.257411674355E+03   -0.19009E+04   -0.17049E+04 11400   0.522E+02
DAV:   3    -0.238356671414E+03   -0.49577E+03   -0.45472E+03 14376   0.283E+02
DAV:   4    -0.290665759777E+03   -0.52309E+02   -0.51158E+02 15744   0.964E+01
DAV:   5    -0.292992162291E+03   -0.23264E+01   -0.22683E+01 14448   0.227E+01
DAV:   6    -0.293447566055E+03   -0.45540E+00   -0.45257E+00 17032   0.110E+01    0.790E+01
DAV:   7    -0.266209435613E+03    0.27238E+02   -0.75492E+01 15584   0.615E+01    0.587E+01
DAV:   8    -0.268288313542E+03   -0.20789E+01   -0.51622E+01 16648   0.123E+02    0.456E+01
DAV:   9    -0.269182193978E+03   -0.89388E+00   -0.10600E+01 15176   0.107E+01    0.356E+01
DAV:  10    -0.268995954095E+03    0.18624E+00   -0.30417E+00 16384   0.104E+01    0.299E+01
DAV:  11    -0.268325852214E+03    0.67010E+00   -0.73442E-01 17424   0.654E+00    0.233E+01
DAV:  12    -0.267704265860E+03    0.62159E+00   -0.51719E+00 16048   0.259E+01    0.169E+01
DAV:  13    -0.267905434369E+03   -0.20117E+00   -0.11347E+00 17448   0.537E+00    0.500E+00
DAV:  14    -0.267840755702E+03    0.64679E-01   -0.33946E-01 17048   0.801E+00    0.587E+00
DAV:  15    -0.267863360294E+03   -0.22605E-01   -0.15573E-01 16512   0.286E+00    0.442E+00
DAV:  16    -0.267870350424E+03   -0.69901E-02   -0.44489E-02 18112   0.113E+00    0.293E+00
DAV:  17    -0.267868767589E+03    0.15828E-02   -0.27553E-02 15216   0.105E+00    0.194E+00
DAV:  18    -0.267867811442E+03    0.95615E-03   -0.16501E-02 17384   0.845E-01    0.798E-01
DAV:  19    -0.267868296872E+03   -0.48543E-03   -0.10210E-02 17752   0.733E-01    0.534E-01
DAV:  20    -0.267868737496E+03   -0.44062E-03   -0.48418E-03 17840   0.319E-01    0.442E-01
DAV:  21    -0.267869047226E+03   -0.30973E-03   -0.28652E-03 17688   0.341E-01    0.132E-01
DAV:  22    -0.267869199747E+03   -0.15252E-03   -0.18089E-03 17232   0.118E-01    0.972E-02
DAV:  23    -0.267869341066E+03   -0.14132E-03   -0.11242E-03 17056   0.139E-01    0.695E-02
DAV:  24    -0.267869370197E+03   -0.29131E-04   -0.69827E-04 16384   0.991E-02    0.660E-02
DAV:  25    -0.267869379894E+03   -0.96965E-05   -0.46380E-04 15440   0.923E-02    0.553E-02
DAV:  26    -0.267869405769E+03   -0.25875E-04   -0.28673E-04 10512   0.500E-02    0.216E-02
DAV:  27    -0.267869422375E+03   -0.16606E-04   -0.18083E-04  8904   0.280E-02    0.166E-02
DAV:  28    -0.267869431564E+03   -0.91897E-05   -0.11939E-04  7472   0.248E-02    0.147E-02
DAV:  29    -0.267869428936E+03    0.26281E-05   -0.73402E-05  6832   0.289E-02    0.967E-03
DAV:  30    -0.267869436079E+03   -0.71426E-05   -0.49237E-05  6416   0.213E-02    0.554E-03
DAV:  31    -0.267869440522E+03   -0.44433E-05   -0.31545E-05  6088   0.179E-02
   1 F= -.26786944E+03 E0= -.26786944E+03  d E =-.194642E-22  mag=    33.0001

Sr4MnCoCl12, as DFT relaxed it:
P21; a 6.404, b 7.522, c 18.388, α 90.0, β 91.5, γ 90.0
Sr 2a 0.291 0.890 0.750
Sr 2a 0.711 0.389 0.745
Sr 2a 0.791 0.607 0.002
Sr 2a 0.789 0.609 0.503
Mn 2a 0.251 0.498 0.874
Co 2a 0.751 0.000 0.624
Cl 2a 0.923 0.329 0.902
Cl 2a 0.859 0.024 0.748
Cl 2a 0.636 0.969 0.997
Cl 2a 0.091 0.802 0.902
Cl 2a 0.596 0.703 0.651
Cl 2a 0.579 0.666 0.846
Cl 2a 0.409 0.195 0.846
Cl 2a 0.139 0.526 0.745
Cl 2a 0.431 0.164 0.650
Cl 2a 0.929 0.336 0.402
Cl 2a 0.643 0.975 0.499
Cl 2a 0.096 0.796 0.403
Sr has 8 Cl at 2.90–3.18 Å; Mn has 6 Cl at 2.47–2.56 Å; Co has 6 Cl at 2.38–2.50 Å.

The relaxation of Sr4MnCoCl12 on the coarser k-mesh, printed by the script:
step   energy/eV  volume/Å³  force/(eV/Å)  pressure/GPa  cycles
   1  -440.35252    885.528        0.0874         0.182       5
   2  -440.31695    903.351        0.0935        -0.453      20
   3   -440.3683    885.453        0.0175          0.08      24

VASP's OSZICAR for Sr4MnCoCl12, on the final 4×3×2 k-mesh:
       N       E                     dE             d eps       ncg     rms          rms(c)
DAV:   1    -0.440376301265E+03   -0.44038E+03   -0.23413E-04 12160   0.121E-01    0.776E-03
DAV:   2    -0.440376302372E+03   -0.11065E-05   -0.12948E-05  8416   0.347E-02    0.711E-03
DAV:   3    -0.440376302936E+03   -0.56451E-06   -0.57478E-06  8280   0.390E-02    0.483E-03
DAV:   4    -0.440376303513E+03   -0.57681E-06   -0.44344E-06  8136   0.270E-02    0.437E-03
DAV:   5    -0.440376303850E+03   -0.33680E-06   -0.23095E-06  7816   0.267E-02
   1 F= -.44037630E+03 E0= -.44037630E+03  d E =-.892556E-21  mag=    16.0000

Sr2Eu2MnCl10, as DFT relaxed it:
P-1; a 7.397, b 8.374, c 12.955, α 74.0, β 85.9, γ 83.9
Sr 2i 0.583 0.724 0.058
Sr 2i 0.060 0.964 0.833
Eu 2i 0.583 0.227 0.555
Eu 2i 0.061 0.459 0.340
Mn 2i 0.502 0.750 0.748
Cl 2i 0.431 0.546 0.269
Cl 2i 0.795 0.210 0.347
Cl 2i 0.930 0.189 0.640
Cl 2i 0.679 0.863 0.578
Cl 2i 0.257 0.459 0.535
Cl 2i 0.436 0.047 0.765
Cl 2i 0.797 0.708 0.845
Cl 2i 0.929 0.682 0.148
Cl 2i 0.677 0.360 0.081
Cl 2i 0.255 0.961 0.033
Sr has 8 Cl at 2.84–3.36 Å; Eu has 8 Cl at 2.81–3.34 Å; Mn has 6 Cl at 2.49–2.55 Å.

The relaxation of Sr2Eu2MnCl10 on the coarser k-mesh, printed by the script:
step   energy/eV  volume/Å³  force/(eV/Å)  pressure/GPa  cycles
   1  -459.40536     770.57        0.0819        -0.102      49
   2  -459.38864    755.256        0.0814         0.664      36
   3  -459.41864    766.481        0.0239         0.085      32

VASP's OSZICAR for Sr2Eu2MnCl10, on the final 3×3×2 k-mesh:
       N       E                     dE             d eps       ncg     rms          rms(c)
DAV:   1     0.421752399327E+04    0.42175E+04   -0.12165E+05  8248   0.169E+03
DAV:   2     0.433990483352E+03   -0.37835E+04   -0.35040E+04 10984   0.561E+02
DAV:   3    -0.429041411411E+03   -0.86303E+03   -0.80887E+03 13200   0.296E+02
DAV:   4    -0.527735165656E+03   -0.98694E+02   -0.97146E+02 15888   0.127E+02
DAV:   5    -0.532358765708E+03   -0.46236E+01   -0.45081E+01 15488   0.285E+01
DAV:   6    -0.532869010984E+03   -0.51025E+00   -0.49559E+00 15912   0.896E+00    0.802E+01
DAV:   7    -0.457330029812E+03    0.75539E+02   -0.10780E+02 14120   0.579E+01    0.454E+01
DAV:   8    -0.459864208331E+03   -0.25342E+01   -0.84821E+00 14112   0.145E+01    0.340E+01
DAV:   9    -0.459387343085E+03    0.47687E+00   -0.34706E+00 14232   0.827E+00    0.312E+01
DAV:  10    -0.459266747806E+03    0.12060E+00   -0.13967E+00 15160   0.475E+00    0.215E+01
DAV:  11    -0.459378756852E+03   -0.11201E+00   -0.19586E+00 13064   0.601E+00    0.138E+01
DAV:  12    -0.459444037142E+03   -0.65280E-01   -0.58622E-01 15072   0.281E+00    0.902E+00
DAV:  13    -0.459413308828E+03    0.30728E-01   -0.35547E-01 14704   0.295E+00    0.316E+00
DAV:  14    -0.459393812195E+03    0.19497E-01   -0.24549E-01 14032   0.184E+00    0.194E+00
DAV:  15    -0.459400799492E+03   -0.69873E-02   -0.10660E-01 15608   0.945E-01    0.188E+00
DAV:  16    -0.459406934525E+03   -0.61350E-02   -0.60066E-02 15928   0.732E-01    0.129E+00
DAV:  17    -0.459411097013E+03   -0.41625E-02   -0.43864E-02 15920   0.540E-01    0.387E-01
DAV:  18    -0.459414315942E+03   -0.32189E-02   -0.34557E-02 15984   0.443E-01    0.233E-01
DAV:  19    -0.459416501915E+03   -0.21860E-02   -0.25117E-02 15984   0.360E-01    0.157E-01
DAV:  20    -0.459418201077E+03   -0.16992E-02   -0.19290E-02 15952   0.297E-01    0.998E-02
DAV:  21    -0.459419659931E+03   -0.14589E-02   -0.14786E-02 15888   0.263E-01    0.613E-02
DAV:  22    -0.459420855614E+03   -0.11957E-02   -0.12122E-02 15576   0.200E-01    0.830E-02
DAV:  23    -0.459421835123E+03   -0.97951E-03   -0.98121E-03 13504   0.188E-01    0.569E-02
DAV:  24    -0.459422580597E+03   -0.74547E-03   -0.75276E-03 12048   0.150E-01    0.577E-02
DAV:  25    -0.459423170967E+03   -0.59037E-03   -0.59291E-03 11112   0.137E-01    0.687E-02
DAV:  26    -0.459423631241E+03   -0.46027E-03   -0.44501E-03  9496   0.124E-01    0.538E-02
DAV:  27    -0.459423983822E+03   -0.35258E-03   -0.34296E-03  8944   0.106E-01    0.546E-02
DAV:  28    -0.459424258891E+03   -0.27507E-03   -0.27254E-03  8304   0.956E-02    0.518E-02
DAV:  29    -0.459424480968E+03   -0.22208E-03   -0.21740E-03  8088   0.919E-02    0.561E-02
DAV:  30    -0.459424662750E+03   -0.18178E-03   -0.18573E-03  8032   0.782E-02    0.624E-02
DAV:  31    -0.459424796896E+03   -0.13415E-03   -0.14494E-03  7896   0.762E-02    0.683E-02
DAV:  32    -0.459424896523E+03   -0.99627E-04   -0.11004E-03  7600   0.683E-02    0.730E-02
DAV:  33    -0.459424972468E+03   -0.75945E-04   -0.85152E-04  7304   0.609E-02    0.780E-02
DAV:  34    -0.459425043466E+03   -0.70997E-04   -0.66581E-04  6768   0.586E-02    0.809E-02
DAV:  35    -0.459425059664E+03   -0.16198E-04   -0.53408E-04  6264   0.586E-02    0.819E-02
DAV:  36    -0.459425039149E+03    0.20515E-04   -0.40503E-04  6624   0.652E-02    0.711E-02
DAV:  37    -0.459425069346E+03   -0.30198E-04   -0.31645E-04  6032   0.481E-02    0.703E-02
DAV:  38    -0.459425100932E+03   -0.31585E-04   -0.24796E-04  5928   0.410E-02    0.634E-02
DAV:  39    -0.459425098097E+03    0.28345E-05   -0.19314E-04  5896   0.395E-02    0.550E-02
DAV:  40    -0.459425078201E+03    0.19896E-04   -0.15503E-04  5752   0.415E-02    0.513E-02
DAV:  41    -0.459425057348E+03    0.20854E-04   -0.12187E-04  5848   0.419E-02    0.434E-02
DAV:  42    -0.459425061584E+03   -0.42367E-05   -0.99962E-05  6128   0.370E-02    0.374E-02
DAV:  43    -0.459425069648E+03   -0.80638E-05   -0.82789E-05  5688   0.358E-02
   1 F= -.45942507E+03 E0= -.45942507E+03  d E =-.907614E-20  mag=    38.0000

Sr3EuMnCl10, as DFT relaxed it:
P1; a 7.411, b 8.653, c 12.482, α 76.3, β 86.0, γ 84.0
Sr 0.083 0.198 0.584
Sr 0.560 0.986 0.812
Sr 0.439 0.016 0.186
Sr 0.917 0.801 0.417
Sr 0.559 0.484 0.314
Sr 0.082 0.698 0.083
Eu 0.917 0.304 0.915
Eu 0.439 0.513 0.689
Mn 0.999 0.250 0.249
Mn 0.001 0.749 0.750
Cl 0.756 0.283 0.714
Cl 0.295 0.373 0.181
Cl 0.704 0.127 0.319
Cl 0.573 0.193 0.978
Cl 0.432 0.306 0.524
Cl 0.064 0.079 0.109
Cl 0.178 0.050 0.390
Cl 0.243 0.220 0.788
Cl 0.822 0.950 0.610
Cl 0.755 0.781 0.214
Cl 0.571 0.689 0.482
Cl 0.934 0.924 0.888
Cl 0.296 0.871 0.681
Cl 0.429 0.809 0.020
Cl 0.244 0.720 0.287
Cl 0.705 0.626 0.818
Cl 0.069 0.576 0.611
Cl 0.821 0.450 0.108
Cl 0.935 0.423 0.389
Cl 0.178 0.549 0.891
Sr has 8 Cl at 2.83–3.37 Å; Eu has 8 Cl at 2.81–3.37 Å; Mn has 6 Cl at 2.49–2.55 Å.

The relaxation of Sr3EuMnCl10 on the coarser k-mesh, printed by the script:
step   energy/eV  volume/Å³  force/(eV/Å)  pressure/GPa  cycles
   1  -421.25372    773.236        0.0825         0.136      41
   2   -421.2204    788.798        0.0782         -0.49      22
   3  -421.26297    772.461        0.0104         0.054      56

VASP's OSZICAR for Sr3EuMnCl10, on the final 3×3×2 k-mesh:
       N       E                     dE             d eps       ncg     rms          rms(c)
DAV:   1     0.408199672193E+04    0.40820E+04   -0.11661E+05  7560   0.167E+03
DAV:   2     0.277613757435E+03   -0.38044E+04   -0.35789E+04 11936   0.636E+02
DAV:   3    -0.443068113943E+03   -0.72068E+03   -0.69968E+03 12208   0.296E+02
DAV:   4    -0.503176813430E+03   -0.60109E+02   -0.59416E+02 14144   0.102E+02
DAV:   5    -0.506056531276E+03   -0.28797E+01   -0.28111E+01 13440   0.244E+01
DAV:   6    -0.506528183700E+03   -0.47165E+00   -0.46203E+00 14256   0.895E+00    0.602E+01
DAV:   7    -0.421979630408E+03    0.84549E+02   -0.53376E+01 12488   0.541E+01    0.331E+01
DAV:   8    -0.422153651650E+03   -0.17402E+00   -0.79784E+00 13416   0.178E+01    0.263E+01
DAV:   9    -0.421450442699E+03    0.70321E+00   -0.27408E+00 12968   0.881E+00    0.233E+01
DAV:  10    -0.421100480308E+03    0.34996E+00   -0.19846E+00 12456   0.613E+00    0.112E+01
DAV:  11    -0.421213179011E+03   -0.11270E+00   -0.13529E+00 13248   0.468E+00    0.740E+00
DAV:  12    -0.421263887624E+03   -0.50709E-01   -0.26517E-01 13904   0.236E+00    0.626E+00
DAV:  13    -0.421276550347E+03   -0.12663E-01   -0.19033E-01 13208   0.237E+00    0.310E+00
DAV:  14    -0.421253121623E+03    0.23429E-01   -0.15693E-01 12448   0.160E+00    0.218E+00
DAV:  15    -0.421259898692E+03   -0.67771E-02   -0.74814E-02 13688   0.953E-01    0.123E+00
DAV:  16    -0.421263008203E+03   -0.31095E-02   -0.36435E-02 14056   0.627E-01    0.896E-01
DAV:  17    -0.421265403905E+03   -0.23957E-02   -0.23915E-02 14296   0.421E-01    0.604E-01
DAV:  18    -0.421266904112E+03   -0.15002E-02   -0.16581E-02 14360   0.371E-01    0.268E-01
DAV:  19    -0.421267999548E+03   -0.10954E-02   -0.12172E-02 14168   0.308E-01    0.114E-01
DAV:  20    -0.421268932385E+03   -0.93284E-03   -0.92956E-03 13864   0.260E-01    0.968E-02
DAV:  21    -0.421269633976E+03   -0.70159E-03   -0.71786E-03 12568   0.197E-01    0.647E-02
DAV:  22    -0.421270175180E+03   -0.54120E-03   -0.55934E-03 11432   0.175E-01    0.359E-02
DAV:  23    -0.421270593532E+03   -0.41835E-03   -0.43104E-03 10224   0.147E-01    0.353E-02
DAV:  24    -0.421270922088E+03   -0.32856E-03   -0.33256E-03  9176   0.128E-01    0.353E-02
DAV:  25    -0.421271174397E+03   -0.25231E-03   -0.25479E-03  8728   0.115E-01    0.269E-02
DAV:  26    -0.421271372360E+03   -0.19796E-03   -0.20023E-03  7848   0.100E-01    0.192E-02
DAV:  27    -0.421271530907E+03   -0.15855E-03   -0.15766E-03  7624   0.897E-02    0.160E-02
DAV:  28    -0.421271650279E+03   -0.11937E-03   -0.12045E-03  7048   0.787E-02    0.118E-02
DAV:  29    -0.421271742583E+03   -0.92304E-04   -0.92183E-04  6564   0.701E-02    0.111E-02
DAV:  30    -0.421271817759E+03   -0.75176E-04   -0.75349E-04  6064   0.603E-02    0.195E-02
DAV:  31    -0.421271876353E+03   -0.58594E-04   -0.55271E-04  5816   0.527E-02    0.168E-02
DAV:  32    -0.421271915524E+03   -0.39171E-04   -0.39398E-04  5696   0.466E-02    0.121E-02
DAV:  33    -0.421271947977E+03   -0.32453E-04   -0.31867E-04  5664   0.434E-02    0.210E-02
DAV:  34    -0.421271970891E+03   -0.22914E-04   -0.24321E-04  5536   0.381E-02    0.201E-02
DAV:  35    -0.421271988805E+03   -0.17913E-04   -0.18784E-04  5488   0.352E-02    0.211E-02
DAV:  36    -0.421272002454E+03   -0.13649E-04   -0.14457E-04  5376   0.320E-02    0.228E-02
DAV:  37    -0.421272012261E+03   -0.98078E-05   -0.10867E-04  5288   0.297E-02    0.223E-02
DAV:  38    -0.421272019166E+03   -0.69044E-05   -0.80667E-05  5240   0.273E-02
   1 F= -.42127202E+03 E0= -.42127202E+03  d E =-.184148E-28  mag=    24.0000

CoCl2, as DFT relaxed it:
R-3m; a 3.526, b 3.526, c 17.127, α 90.0, β 90.0, γ 120.0
Co 3a 0.000 0.000 0.000
Cl 6c 0.333 0.667 0.923
Co has 6 Cl at 2.43 Å.

The relaxation of CoCl2 on the coarser k-mesh, printed by the script:
step  energy/eV  volume/Å³  force/(eV/Å)  pressure/GPa  cycles
   1  -28.55787     69.748        0.0194        -1.039      22
   2  -28.56741     68.358        0.0415        -0.822      14
   3  -28.58964     65.044        0.0726        -0.465      14
   4  -28.60103     61.852        0.0735         0.123      15
   5   -28.6015     61.256        0.0209         0.114      13
   6  -28.60182     61.479        0.0038         0.051      12

VASP's OSZICAR for CoCl2, on the final 8×8×4 k-mesh:
       N       E                     dE             d eps       ncg     rms          rms(c)
DAV:   1     0.261633948782E+03    0.26163E+03   -0.17076E+04 12336   0.196E+03
DAV:   2    -0.190480326973E+02   -0.28068E+03   -0.26130E+03 11568   0.597E+02
DAV:   3    -0.400948611330E+02   -0.21047E+02   -0.20880E+02 11816   0.151E+02
DAV:   4    -0.407999326076E+02   -0.70507E+00   -0.70449E+00 10536   0.206E+01
DAV:   5    -0.408380341500E+02   -0.38102E-01   -0.38090E-01  9896   0.449E+00
DAV:   6    -0.408422207403E+02   -0.41866E-02   -0.41864E-02 11080   0.198E+00    0.178E+01
DAV:   7    -0.279911876938E+02    0.12851E+02   -0.20166E+01 10424   0.177E+02    0.523E+00
DAV:   8    -0.282651521497E+02   -0.27396E+00   -0.13142E+00 11808   0.160E+01    0.519E+00
DAV:   9    -0.284374746479E+02   -0.17232E+00   -0.46682E-01 10776   0.142E+01    0.397E+00
DAV:  10    -0.285376478831E+02   -0.10017E+00   -0.63217E-01 11232   0.216E+01    0.195E+00
DAV:  11    -0.285922363107E+02   -0.54588E-01   -0.97792E-02 11000   0.103E+01    0.104E+00
DAV:  12    -0.285974018996E+02   -0.51656E-02   -0.74755E-03 11800   0.244E+00    0.810E-01
DAV:  13    -0.286014750609E+02   -0.40732E-02   -0.16988E-02 10768   0.609E+00    0.187E-01
DAV:  14    -0.286018901358E+02   -0.41507E-03   -0.20728E-03 11632   0.157E+00    0.115E-01
DAV:  15    -0.286021226276E+02   -0.23249E-03   -0.84846E-04 11480   0.109E+00    0.516E-02
DAV:  16    -0.286021010125E+02    0.21615E-04   -0.80612E-05 11376   0.380E-01    0.256E-02
DAV:  17    -0.286020977399E+02    0.32726E-05   -0.12313E-05 11400   0.152E-01    0.996E-03
DAV:  18    -0.286021029061E+02   -0.51662E-05   -0.88009E-06 11008   0.103E-01    0.416E-03
DAV:  19    -0.286021020262E+02    0.87988E-06   -0.37022E-07  5608   0.280E-02
   1 F= -.28602102E+02 E0= -.28602102E+02  d E =-.178026E-13  mag=     3.0000

The lowest states of the two searches for Sr3EuMnCl10, in the potential:
group  atoms  Å³/atom  meV/atom
P1        30    25.77       0.0
P-1       30    25.76       0.0
P1        30    25.77       0.0
P1        30    25.77       0.0
P-1       30    25.78       0.1
P1        30    25.78       0.1
P1        30    25.77       0.1
P-1       30    25.77       0.1
P1        30    25.77       0.1
P1        30    25.77       0.1
P1        15    25.77       0.3
P1        15    25.79       0.3

The lowest of them:
P1; a 7.386, b 8.657, c 12.511, α 76.6, β 86.1, γ 84.0
Sr 0.083 0.198 0.583
Sr 0.559 0.985 0.814
Sr 0.441 0.015 0.186
Sr 0.917 0.802 0.417
Sr 0.559 0.485 0.314
Sr 0.082 0.698 0.083
Eu 0.918 0.301 0.917
Eu 0.441 0.515 0.686
Mn 0.999 0.250 0.250
Mn 0.000 0.749 0.750
Cl 0.757 0.280 0.715
Cl 0.296 0.373 0.182
Cl 0.703 0.127 0.318
Cl 0.572 0.191 0.979
Cl 0.429 0.310 0.522
Cl 0.066 0.078 0.110
Cl 0.177 0.050 0.390
Cl 0.244 0.221 0.785
Cl 0.823 0.950 0.610
Cl 0.756 0.779 0.215
Cl 0.571 0.690 0.480
Cl 0.933 0.923 0.890
Cl 0.297 0.872 0.682
Cl 0.428 0.810 0.021
Cl 0.243 0.721 0.285
Cl 0.705 0.626 0.818
Cl 0.068 0.577 0.610
Cl 0.822 0.450 0.109
Cl 0.933 0.423 0.390
Cl 0.178 0.549 0.890
Sr has 8 Cl at 2.82–3.37 Å; Eu has 8 Cl at 2.82–3.36 Å; Mn has 6 Cl at 2.50–2.55 Å.

The lowest states of the two searches for Sr2Eu2MnCl10, in the potential:
group  atoms  Å³/atom  meV/atom
P-1       30    25.69       0.0
P1        30    25.70       0.5
P1        30    25.68       0.6
P1        30    25.69       0.7
P1        30    25.69       0.7
P1        15    25.69       0.7
P1        15    25.69       0.7
P1        30    25.69       0.7
P1        30    25.70       0.7
P-1       30    25.69       0.7
P1        30    25.70       0.7
P-1       30    25.69       0.7

The lowest of them:
P-1; a 7.379, b 8.373, c 13.028, α 74.5, β 86.0, γ 84.0
Sr 2i 0.582 0.724 0.058
Sr 2i 0.059 0.963 0.835
Eu 2i 0.582 0.225 0.558
Eu 2i 0.059 0.463 0.336
Mn 2i 0.501 0.749 0.749
Cl 2i 0.432 0.548 0.267
Cl 2i 0.795 0.210 0.347
Cl 2i 0.930 0.187 0.643
Cl 2i 0.679 0.860 0.579
Cl 2i 0.257 0.462 0.532
Cl 2i 0.434 0.046 0.766
Cl 2i 0.797 0.708 0.845
Cl 2i 0.928 0.685 0.146
Cl 2i 0.677 0.360 0.080
Cl 2i 0.256 0.962 0.032
Sr has 8 Cl at 2.83–3.36 Å; Eu has 8 Cl at 2.82–3.32 Å; Mn has 6 Cl at 2.50–2.55 Å.

The lowest states of the two searches for Eu4MnCl10, in the potential:
group  atoms  Å³/atom  meV/atom
P-1       15    25.50       0.0
P-1       15    25.50       0.0
Ccce      30    26.64      12.2
P2/c      30    26.44      12.7
C2        60    26.54      14.5
P21       30    25.87      15.6
P-1       60    26.61      17.0
P1        30    26.58      17.1
P1        30    26.58      17.2
P1        30    24.75      18.8
P-1       60    25.10      19.1
Cc        30    25.30      19.2

The lowest of them:
P-1; a 6.731, b 7.366, c 8.345, α 96.0, β 111.5, γ 90.1
Eu 2i 0.617 0.918 0.784
Eu 2i 0.829 0.559 0.202
Mn 1b 0.000 0.000 0.500
Cl 2i 0.564 0.244 0.995
Cl 2i 0.788 0.570 0.830
Cl 2i 0.035 0.067 0.815
Cl 2i 0.192 0.704 0.555
Cl 2i 0.341 0.178 0.560
Eu has 8 Cl at 2.82–3.30 Å; Mn has 6 Cl at 2.50–2.55 Å.

The lowest states of the two searches for Sr4MnCoCl12, in the potential:
group  atoms  Å³/atom  meV/atom
P21       36    24.60       0.0
P-1       18    24.59       0.0
P-1       18    24.59       0.0
P-1       36    24.60       0.1
Cc        36    24.59       0.1
Cc        36    24.60       0.1
Cc        36    26.32      19.4
C222      18    26.05      19.4
C222      18    26.05      19.4
P-1       18    24.31      20.0
P1        36    26.13      23.5
P1        18    26.17      23.6

The lowest of them:
P21; a 6.435, b 7.501, c 18.353, α 90.0, β 91.6, γ 90.0
Sr 2a 0.288 0.891 0.750
Sr 2a 0.713 0.390 0.745
Sr 2a 0.788 0.607 0.002
Sr 2a 0.787 0.608 0.503
Mn 2a 0.251 0.498 0.874
Co 2a 0.751 0.999 0.624
Cl 2a 0.924 0.330 0.903
Cl 2a 0.863 0.027 0.749
Cl 2a 0.633 0.968 0.997
Cl 2a 0.091 0.802 0.902
Cl 2a 0.595 0.703 0.652
Cl 2a 0.577 0.666 0.845
Cl 2a 0.409 0.195 0.845
Cl 2a 0.135 0.528 0.745
Cl 2a 0.432 0.163 0.651
Cl 2a 0.931 0.336 0.403
Cl 2a 0.639 0.971 0.499
Cl 2a 0.095 0.795 0.404
Sr has 8 Cl at 2.89–3.19 Å; Mn has 6 Cl at 2.47–2.56 Å; Co has 6 Cl at 2.39–2.50 Å.

The lowest states of the two searches for Sr5MnCl12, in the potential:
group  atoms  Å³/atom  meV/atom
P-1       36    24.77       0.0
P1        36    25.39       4.2
P1        36    24.55       5.9
P-1       36    27.46       7.1
P1        36    24.84       8.2
P1        36    24.63       8.9
P1        18    24.58       9.0
P-1       36    25.07       9.9
P2/c      36    26.96      10.3
P-1       36    27.10      10.5
P-1       36    24.76      10.5
P-1       36    25.03      10.6

The lowest of them:
P-1; a 8.725, b 8.801, c 11.956, α 98.6, β 99.1, γ 94.4
Sr 2i 0.037 0.362 0.810
Sr 2i 0.464 0.123 0.701
Sr 2i 0.220 0.889 0.944
Sr 2i 0.265 0.597 0.545
Sr 2i 0.344 0.347 0.163
Mn 2i 0.867 0.871 0.626
Cl 2i 0.041 0.312 0.533
Cl 2i 0.745 0.989 0.800
Cl 2i 0.294 0.962 0.483
Cl 2i 0.986 0.675 0.751
Cl 2i 0.082 0.180 0.989
Cl 2i 0.896 0.951 0.287
Cl 2i 0.716 0.362 0.693
Cl 2i 0.205 0.570 0.018
Cl 2i 0.544 0.827 0.046
Cl 2i 0.387 0.325 0.428
Cl 2i 0.619 0.188 0.246
Cl 2i 0.353 0.431 0.749
Sr has 8 or 9 Cl at 2.86–3.40 Å; Mn has 6 Cl at 2.48–2.63 Å.

The lowest states of the two searches for Sr5CoCl12, in the potential:
group   atoms  Å³/atom  meV/atom
P4/nbm     36    26.73       0.0
P4/nbm     36    26.74       0.0
C2/m       36    27.00       0.7
C2/m       36    27.00       0.7
C2         36    27.00       3.9
P21        36    27.00       3.9
Aem2       36    26.96       7.2
Fmm2       36    26.95       7.2
C2         36    26.72       9.3
C2         36    26.72       9.3
P2/c       36    26.51      10.4
C2         36    26.79      14.2

The lowest of them:
P4/nbm (origin choice 1); a 6.923, b 6.923, c 20.080, α 90.0, β 90.0, γ 90.0
Sr 2b 0.000 0.000 0.500
Sr 4h 0.000 0.500 0.327
Sr 4g 0.500 0.500 0.844
Co 2c 0.500 0.000 0.000
Cl 8m 0.749 0.249 0.586
Cl 8m 0.258 0.758 0.241
Cl 8m 0.824 0.676 0.924
Sr has 8 Cl at 2.94–3.06 Å; Co has 4 Cl at 2.30 Å.

The lowest states of the two searches for Sr6MnCl14, in the potential:
group  atoms  Å³/atom  meV/atom
Ccce      42    27.11       0.0
P2/c      42    26.98       0.6
P1        42    27.07       3.8
P21/m     42    27.35       4.7
P1        42    27.09       5.4
P-1       42    27.11       5.6
P1        42    27.27       7.5
P-1       42    27.18      15.7
P-1       42    27.02      16.1
P-1       42    27.18      16.4
P-1       42    27.13      16.5
P-1       21    25.50      16.8

The lowest of them:
P2/c; a 24.013, b 6.922, c 6.922, α 90.0, β 98.3, γ 90.0
Sr 4g 0.636 0.750 0.318
Sr 4g 0.219 0.250 0.109
Sr 4g 0.073 0.750 0.037
Mn 2f 0.500 0.750 0.750
Cl 4g 0.433 0.934 0.533
Cl 4g 0.708 0.507 0.097
Cl 4g 0.433 0.434 0.400
Cl 4g 0.146 0.499 0.322
Cl 2e 0.000 0.500 0.750
Cl 4g 0.708 0.993 0.611
Cl 4g 0.146 0.001 0.824
Cl 2e 0.000 0.000 0.250
Sr has 8 Cl at 2.94–3.06 Å; Mn has 4 Cl at 2.41 Å.

The lowest states of the two searches for Sr3Mn2Cl10, in the potential:
group  atoms  Å³/atom  meV/atom
Aea2      30    25.43       0.0
P21/c     30    25.68       8.4
P-1       30    25.96       9.4
P-1       30    26.11      13.1
Pmn21     30    24.66      13.7
P-1       60    25.84      13.7
C2        30    25.61      13.8
P1        30    25.34      15.7
C2        30    25.95      16.3
P1        30    25.32      17.3
Cc        30    25.59      19.0
P-1       30    25.96      19.5

The lowest of them:
Aea2; a 6.927, b 32.337, c 6.810, α 90.0, β 90.0, γ 90.0
Sr 8b 0.510 0.393 0.306
Sr 4a 0.500 0.000 0.302
Mn 8b 0.096 0.294 0.196
Cl 8b 0.741 0.447 0.049
Cl 8b 0.258 0.445 0.560
Cl 8b 0.382 0.256 0.363
Cl 8b 0.323 0.341 0.996
Cl 8b 0.669 0.342 0.617
Sr has 8 Cl at 2.91–3.13 Å; Mn has 6 Cl at 2.45–2.60 Å.
